# A shear to the peak of the stress for F1-1: Al5Bi2Cl21

Its self-consistent runs, the preliminary ones and those for corrections included. Energies and band edges depend on the cutoff and k-points, and different programs and functionals share no zero. A gap that is reported also takes in k-points off these meshes
| Program | Functional | Cutoff (eV) | Cell | Å³/atom | k-points | Energy (eV) | Band edges on its mesh (eV) | Pressure (GPa) | Largest force (eV/Å) |
| --- | --- | --- | --- | --- | --- | --- | --- | --- | --- |
| Our DFT code | r2scan+rvv10 | 500 | Bi4Al10Cl42 | 24.735 | 6 | −100600.69558 | 2.0519 6.1182 | 0.000 | 0.0029 |
| Our DFT code | r2scan+rvv10 | 500 | Bi4Al10Cl42 | 24.735 | 18 | −100600.69562 | 2.0452 6.0983 | 0.000 | 0.0029 |
| Our DFT code | r2scan+rvv10 | 500 | Bi4Al10Cl42 | 24.735 | 7 | −100600.69293 | 2.0551 6.0991 | 0.007 | 0.0023 |
| Our DFT code | r2scan+rvv10 | 500 | Bi4Al10Cl42 | 24.983 | 7 | −100600.67071 | 1.9219 5.9612 | −0.264 | 0.0022 |
| Our DFT code | r2scan+rvv10 | 500 | Bi4Al10Cl42 | 24.983 | 7 | −100600.67076 | 1.9351 5.9450 | −0.265 | 0.0019 |
| Our DFT code | r2scan+rvv10 | 500 | Bi4Al10Cl42 | 24.983 | 7 | −100600.68527 | 1.9520 6.0120 | −0.087 | 0.0019 |
| Our DFT code | r2scan+rvv10 | 500 | Bi4Al10Cl42 | 24.735 | 7 | −100600.68731 | 2.0590 6.1023 | 0.005 | 0.0020 |
| Our DFT code | r2scan+rvv10 | 500 | Bi4Al10Cl42 | 24.735 | 7 | −100600.69069 | 2.0540 6.0986 | 0.009 | 0.0016 |
| Our DFT code | r2scan+rvv10 | 500 | Bi4Al10Cl42 | 24.753 | 7 | −100600.69295 | 2.0476 6.0925 | −0.000 | 0.0021 |
| Our DFT code | r2scan+rvv10 | 500 | Bi4Al10Cl42 | 24.804 | 7 | −100600.65739 | 2.0302 6.0611 | 0.012 | 0.0013 |
| Our DFT code | r2scan+rvv10 | 500 | Bi4Al10Cl42 | 24.841 | 7 | −100600.65806 | 2.0151 6.0500 | 0.000 | 0.0014 |
| Our DFT code | r2scan+rvv10 | 500 | Bi4Al10Cl42 | 24.959 | 7 | −100600.57726 | 1.9618 5.9921 | 0.020 | 0.0025 |
| Our DFT code | r2scan+rvv10 | 500 | Bi4Al10Cl42 | 25.008 | 7 | −100600.57887 | 1.9420 5.9763 | −0.001 | 0.0021 |
| Our DFT code | r2scan+rvv10 | 500 | Bi4Al10Cl42 | 25.176 | 7 | −100600.50615 | 1.8714 5.9126 | −0.015 | 0.0017 |
| Our DFT code | r2scan+rvv10 | 500 | Bi4Al10Cl42 | 25.143 | 7 | −100600.50702 | 1.8854 5.9242 | −0.001 | 0.0014 |
| Our DFT code | r2scan+rvv10 | 500 | Bi4Al10Cl42 | 25.144 | 7 | −100600.50702 | 1.8854 5.9239 | −0.001 | 0.0011 |
| Our DFT code | r2scan+rvv10 | 500 | Bi4Al10Cl42 | 24.925 | 7 | −100600.62032 | 1.9793 6.0120 | 0.000 | 0.0022 |
| Our DFT code | r2scan+rvv10 | 500 | Bi4Al10Cl42 | 24.924 | 7 | −100600.62035 | 1.9796 6.0121 | −0.000 | 0.0009 |
| Our DFT code | r2scan+rvv10 | 500 | Bi4Al10Cl42 | 25.092 | 7 | −100600.53943 | 1.9065 5.9434 | −0.004 | 0.0015 |
| Our DFT code | r2scan+rvv10 | 500 | Bi4Al10Cl42 | 25.085 | 7 | −100600.53953 | 1.9098 5.9458 | −0.001 | 0.0014 |
| Our DFT code | r2scan+rvv10 | 500 | Bi4Al10Cl42 | 25.047 | 7 | −100600.55862 | 1.9251 5.9609 | 0.000 | 0.0025 |
